# Local structure and the atoms' vibrations: Ga2Sb5F21, polymorph S5

The nominal charges in Ga2Sb5F21 are Ga +3, Sb +3 and F -1.

Local structure and the atoms' vibrations of polymorph S5: near contacts, from the learned potential's harmonic phonons
| Pair | Contacts in the primitive cell | Mean length (Å) | Static variance (Å²) | Thermal σ² at 20 K (Å²) | At 300 K | Range of lengths (Å) | Range of σ² at 300 K |
| --- | --- | --- | --- | --- | --- | --- | --- |
| Ga–F | 12 | 1.885 | 0.0003 | 0.0026 | 0.0036 | 1.854 to 1.922 | 0.0032 to 0.0041 |
| Sb–F | 21 | 2.046 | 0.0142 | 0.0026 | 0.0047 | 1.881 to 2.223 | 0.0018 to 0.0116 |

The atoms' vibrations in S5, where β is the reduced partition function ratio for a nominal isotope one unit heavier than the element's mean mass
| Element | Kinetic energy at 300 K (meV) | Mean force constant (N/m) | 1000 ln β per mass unit at 300 K | At 600 K |
| --- | --- | --- | --- | --- |
| F | 47.00 | 135 | 15.91 | 4.23 |
| Ga | 45.19 | 379 | 3.51 | 0.92 |
| Sb | 42.09 | 347 | 1.04 | 0.28 |

Limits and warnings
The motion is harmonic, so the peaks are symmetric. These values have no error bar of their own. In a shaken cell the potential's harmonic forces are 0.97 times r²SCAN+rVV10's, and σ² goes as the inverse square root of that ratio when cold and as its inverse when hot.
With the force constants interpolated between the supercell's own wave vectors, S5 has imaginary modes down to 0.47i THz, which are left out of any sum that meets them. At q = (0, −1/6, 0) in the conventional cell's reciprocal axes, interpolation gives 0.47i THz, and a supercell that holds that wave vector gives 0.30 THz. So that mode is an artefact of the interpolation. False softness tends to overstate the atoms' thermal motion, and makes other values that hang on the lowest modes less sure.
In S5 43% of the rms force at 600 K isn't harmonic, so its values at that temperature and above are rough.
No separate long-range electric term is added to the phonons, so the splitting of longitudinal from transverse optical modes is missing at Γ and rough near it.

Wall time and hardware
The phonons, the pair distributions and the neutron spectra together, in the learned potential, for S5 (28 atoms in the cell): 43 s on one H100 and 20 CPU cores, both shared with up to five other calculations.
